# A shear to the peak of the stress for S1: Y2Ta2Po

Its self-consistent runs. More runs aren't shown, and the results use them
| Program | Functional | Cutoff (eV) | Cell | Å³/atom | k-points | Energy (eV) | Pressure (GPa) | Largest force (eV/Å) |
| --- | --- | --- | --- | --- | --- | --- | --- | --- |
| Our DFT code | r2scan+rvv10 | 500 | Y4Ta4Po2 | 26.615 | 92 | −89006.25641 | −0.844 | 0.0011 |
| Our DFT code | r2scan+rvv10 | 500 | Y4Ta4Po2 | 26.615 | 92 | −89006.26103 | −0.665 | 0.0019 |
| Our DFT code | r2scan+rvv10 | 500 | Y4Ta4Po2 | 26.615 | 92 | −89006.26053 | −0.812 | 0.0018 |
| Our DFT code | r2scan+rvv10 | 500 | Y4Ta4Po2 | 26.352 | 92 | −89006.27012 | −0.000 | 0.0006 |
| Our DFT code | r2scan+rvv10 | 500 | Y4Ta4Po2 | 26.354 | 92 | −89006.19293 | 0.104 | 0.0012 |
| Our DFT code | r2scan+rvv10 | 500 | Y4Ta4Po2 | 26.383 | 92 | −89006.19371 | −0.004 | 0.0002 |
| Our DFT code | r2scan+rvv10 | 500 | Y4Ta4Po2 | 26.423 | 92 | −89005.94656 | 0.189 | 0.0013 |
| Our DFT code | r2scan+rvv10 | 500 | Y4Ta4Po2 | 26.470 | 92 | −89005.94813 | −0.001 | 0.0008 |
| Our DFT code | r2scan+rvv10 | 500 | Y4Ta4Po2 | 26.555 | 92 | −89005.54248 | 0.101 | 0.0072 |
| Our DFT code | r2scan+rvv10 | 500 | Y4Ta4Po2 | 26.582 | 92 | −89005.54150 | 0.001 | 0.0017 |
| Our DFT code | r2scan+rvv10 | 500 | Y4Ta4Po2 | 26.690 | 92 | −89004.97422 | 0.030 | 0.0095 |
| Our DFT code | r2scan+rvv10 | 500 | Y4Ta4Po2 | 26.702 | 92 | −89004.96628 | 0.002 | 0.0021 |
| Our DFT code | r2scan+rvv10 | 500 | Y4Ta4Po2 | 26.812 | 92 | −89004.24248 | 0.026 | 0.0049 |
| Our DFT code | r2scan+rvv10 | 500 | Y4Ta4Po2 | 26.833 | 92 | −89004.22883 | 0.031 | 0.0029 |
| Our DFT code | r2scan+rvv10 | 500 | Y4Ta4Po2 | 26.953 | 92 | −89003.36835 | 0.140 | 0.0089 |
| Our DFT code | r2scan+rvv10 | 500 | Y4Ta4Po2 | 27.027 | 92 | −89003.35038 | 0.058 | 0.0064 |
| Our DFT code | r2scan+rvv10 | 500 | Y4Ta4Po2 | 27.066 | 92 | −89003.34705 | 0.009 | 0.0041 |
| Our DFT code | r2scan+rvv10 | 500 | Y4Ta4Po2 | 27.280 | 92 | −89002.38654 | 0.194 | 0.0030 |
| Our DFT code | r2scan+rvv10 | 500 | Y4Ta4Po2 | 27.447 | 92 | −89002.36841 | 0.089 | 0.0051 |
| Our DFT code | r2scan+rvv10 | 500 | Y4Ta4Po2 | 27.603 | 92 | −89002.35203 | 0.034 | 0.0051 |
| Our DFT code | r2scan+rvv10 | 500 | Y4Ta4Po2 | 27.703 | 92 | −89002.34150 | 0.016 | 0.0036 |
| Our DFT code | r2scan+rvv10 | 500 | Y4Ta4Po2 | 27.781 | 92 | −89002.33310 | 0.014 | 0.0091 |
| Our DFT code | r2scan+rvv10 | 500 | Y4Ta4Po2 | 27.892 | 92 | −89002.32308 | 0.005 | 0.0054 |
| Our DFT code | r2scan+rvv10 | 500 | Y4Ta4Po2 | 28.388 | 92 | −89002.26988 | 0.017 | 0.0028 |
| Our DFT code | r2scan+rvv10 | 500 | Y4Ta4Po2 | 28.949 | 92 | −89002.21401 | 0.127 | 0.0053 |
| Our DFT code | r2scan+rvv10 | 500 | Y4Ta4Po2 | 29.496 | 92 | −89002.15892 | 0.237 | 0.0049 |
| Our DFT code | r2scan+rvv10 | 500 | Y4Ta4Po2 | 29.853 | 92 | −89002.14205 | 0.087 | 0.0017 |
| Our DFT code | r2scan+rvv10 | 500 | Y4Ta4Po2 | 29.741 | 92 | −89002.16710 | −0.059 | 0.0079 |
| Our DFT code | r2scan+rvv10 | 500 | Y4Ta4Po2 | 29.632 | 92 | −89002.17331 | −0.011 | 0.0058 |
| Our DFT code | r2scan+rvv10 | 500 | Y4Ta4Po2 | 26.952 | 92 | −89003.80190 | −0.009 | 0.0048 |
| Our DFT code | r2scan+rvv10 | 500 | Y4Ta4Po2 | 28.381 | 92 | −89002.72652 | −0.385 | 0.0042 |
| Our DFT code | r2scan+rvv10 | 500 | Y4Ta4Po2 | 28.121 | 92 | −89002.74957 | −0.279 | 0.0091 |
| Our DFT code | r2scan+rvv10 | 500 | Y4Ta4Po2 | 27.464 | 92 | −89002.81218 | 0.041 | 0.0048 |
| Our DFT code | r2scan+rvv10 | 500 | Y4Ta4Po2 | 26.895 | 92 | −89002.87468 | 0.433 | 0.0058 |
| Our DFT code | r2scan+rvv10 | 500 | Y4Ta4Po2 | 27.332 | 92 | −89002.85107 | −0.036 | 0.0039 |
| Our DFT code | r2scan+rvv10 | 500 | Y4Ta4Po2 | 27.284 | 92 | −89002.85937 | −0.017 | 0.0057 |
| Our DFT code | r2scan+rvv10 | 500 | Y4Ta4Po2 | 28.484 | 92 | −89002.49405 | −0.236 | 0.0043 |
| Our DFT code | r2scan+rvv10 | 500 | Y4Ta4Po2 | 28.298 | 92 | −89002.50461 | −0.139 | 0.0029 |
| Our DFT code | r2scan+rvv10 | 500 | Y4Ta4Po2 | 27.709 | 92 | −89002.54563 | 0.174 | 0.0031 |
| Our DFT code | r2scan+rvv10 | 500 | Y4Ta4Po2 | 27.091 | 92 | −89002.60087 | 0.549 | 0.0046 |
| Our DFT code | r2scan+rvv10 | 500 | Y4Ta4Po2 | 27.538 | 92 | −89002.58198 | 0.061 | 0.0030 |
| Our DFT code | r2scan+rvv10 | 500 | Y4Ta4Po2 | 27.477 | 92 | −89002.59666 | 0.016 | 0.0096 |
| Our DFT code | r2scan+rvv10 | 500 | Y4Ta4Po2 | 27.424 | 92 | −89002.60751 | 0.001 | 0.0088 |
